# A search for the first reaction for S2: ErAs3O9

Its self-consistent runs, the preliminary ones and those for corrections included. Energies and band edges depend on the cutoff and k-points, and different programs and functionals share no zero
| Program | Functional | Cutoff (eV) | Cell | Å³/atom | k-points | Energy (eV) | Pressure (GPa) | Largest force (eV/Å) |
| --- | --- | --- | --- | --- | --- | --- | --- | --- |
| VASP | r2scan+rvv10 (spin) | 500 | As8O20 | 12.287 | 9 | −264.60249 |  | 0.0824 |
| VASP | r2scan+rvv10 | 600 | As8O20 | 12.138 | 6 | −264.63258 | −0.054 | 0.0322 |
| VASP | r2scan+rvv10 | 600 | As8O20 | 12.138 | 18 | −264.64078 | −0.045 | 0.0331 |
| VASP | r2scan+rvv10 (spin, 4f in the core) | 500 | Er2As2O8 | 12.832 | 9 | −174.24599 |  | 0.4614 |
| VASP | r2scan+rvv10 (4f in the core) | 600 | Er2As2O8 | 12.645 | 6 | −174.27103 | 0.006 | 0.0028 |
| VASP | r2scan+rvv10 (4f in the core) | 600 | Er2As2O8 | 12.645 | 18 | −174.27216 | 0.001 | 0.0043 |
| VASP | r2scan+rvv10 (spin) | 500 | Al10O16 | 9.125 | 8 | −240.58110 |  | 0.3450 |
| VASP | r2scan+rvv10 (spin) | 600 | Al10O16 | 9.067 | 8 | −240.60409 | 0.069 | 0.0064 |
| VASP | r2scan+rvv10 | 500 | Al10O16 | 9.067 | 10 | −240.20848 |  | 0.4661 |
| VASP | r2scan+rvv10 (spin) | 500 | Al10O16 | 9.067 | 10 | −240.61186 |  | 0.0063 |
| VASP | r2scan+rvv10 (spin) | 500 | Al10O16 | 9.067 | 10 | −240.59540 |  | 0.0712 |
| VASP | r2scan+rvv10 (spin) | 500 | Al10O16 | 9.067 | 18 | −240.40146 |  | 0.2677 |
| VASP | r2scan+rvv10 (spin) | 600 | Al10O16 | 9.067 | 24 | −240.60616 | 0.078 | 0.0062 |
| VASP | r2scan+rvv10 (spin) | 500 | Al4O6 | 8.514 | 13 | −95.09788 |  | 0.0292 |
| VASP | r2scan+rvv10 | 600 | Al4O6 | 8.441 | 10 | −95.10422 | 0.030 | 0.0027 |
| VASP | r2scan+rvv10 | 600 | Al4O6 | 8.441 | 32 | −95.10554 | 0.064 | 0.0028 |
| VASP | r2scan+rvv10 (spin) | 500 | Al4O6 | 9.364 | 20 | −94.79500 |  | 0.0631 |
| VASP | r2scan+rvv10 | 600 | Al4O6 | 9.300 | 13 | −94.79479 | 0.026 | 0.0050 |
| VASP | r2scan+rvv10 | 600 | Al4O6 | 9.300 | 69 | −94.79678 | 0.013 | 0.0050 |
| VASP | r2scan+rvv10 (spin) | 500 | Al16O24 | 8.998 | 8 | −379.15759 |  | 0.0680 |
| VASP | r2scan+rvv10 | 600 | Al16O24 | 8.921 | 6 | −379.18509 | −0.020 | 0.0148 |
| VASP | r2scan+rvv10 | 600 | Al16O24 | 8.921 | 18 | −379.18873 | 0.034 | 0.0150 |
| VASP | r2scan+rvv10 (spin) | 500 | Al1As1O4 | 8.993 | 24 | −57.46980 |  | 0.1347 |
| VASP | r2scan+rvv10 | 600 | Al1As1O4 | 8.895 | 16 | −57.47299 | 0.060 | 0.0092 |
| VASP | r2scan+rvv10 | 600 | Al1As1O4 | 8.895 | 72 | −57.47618 | 0.079 | 0.0066 |
| VASP | r2scan+rvv10 (spin, 4f in the core) | 500 | Er2As2O8 | 11.461 | 8 | −174.32654 |  | 0.4722 |
| VASP | r2scan+rvv10 (4f in the core) | 600 | Er2As2O8 | 11.257 | 8 | −174.37493 | −0.053 | 0.0368 |
| VASP | r2scan+rvv10 (4f in the core) | 600 | Er2As2O8 | 11.257 | 26 | −174.37508 | −0.064 | 0.0360 |
